# A comparison of methods: Be3V3Cu2IO12 (part 2 of 2)

The nominal charges in Be3V3Cu2IO12 are Be +2, V +5, Cu +2, I -1 and O -2.

VASP's OUTCAR for polymorph S7, relaxed in r2SCAN+D3(BJ)
  FREE ENERGIE OF THE ION-ELECTRON SYSTEM (eV)
  ---------------------------------------------------
  free  energy   TOTEN  =      -454.16169801 eV
  energy  without entropy=     -454.16169801  energy(sigma->0) =     -454.16169801
 Edisp (eV)   -3.38906
  in kB      -4.58169    -4.52255    -4.56269     0.05778     0.03707    -0.05300
  external pressure =       -4.56 kB  Pullay stress =        0.00 kB
 VOLUME and BASIS-vectors are now :
 -----------------------------------------------------------------------------
  energy-cutoff  :      600.00
  volume of cell :      579.20
      direct lattice vectors                 reciprocal lattice vectors
     7.896954644  0.001230720  0.002466620     0.126630163  0.003965817  0.000998795
    -0.250035156  7.982339436  0.005505488    -0.000020487  0.125273788  0.003084132
    -0.065387081 -0.226215661  9.188178131    -0.000033982 -0.000076128  0.108833388
  length of vectors
     7.896955125  7.986256367  9.191195046     0.126696186  0.125311748  0.108833420

VASP's OUTCAR for polymorph S7, relaxed in r2SCAN+D4
  FREE ENERGIE OF THE ION-ELECTRON SYSTEM (eV)
  ---------------------------------------------------
  free  energy   TOTEN  =      -453.72856022 eV
  energy  without entropy=     -453.72856022  energy(sigma->0) =     -453.72856022
  Edisp (eV):   -2.95442
  in kB      -4.43875    -4.31767    -4.07642     0.19455    -0.14133     0.08765
  external pressure =       -4.28 kB  Pullay stress =        0.00 kB
 VOLUME and BASIS-vectors are now :
 -----------------------------------------------------------------------------
  energy-cutoff  :      600.00
  volume of cell :      579.60
      direct lattice vectors                 reciprocal lattice vectors
     7.897170893 -0.000298206  0.003137832     0.126627384  0.003989322  0.000986957
    -0.251586759  7.984095488  0.006729987     0.000003512  0.125246532  0.003063226
    -0.064563185 -0.224817869  9.192232107    -0.000043228 -0.000093060  0.108784926
  length of vectors
     7.897171522  7.988061214  9.195207588     0.126694054  0.125283986  0.108784974

VASP's OUTCAR for polymorph S7, relaxed in r2SCAN+rVV10
  FREE ENERGIE OF THE ION-ELECTRON SYSTEM (eV)
  ---------------------------------------------------
  free  energy   TOTEN  =      -441.70788360 eV
  energy  without entropy=     -441.70788360  energy(sigma->0) =     -441.70788360
  in kB      -5.79066    -5.72440    -5.63999     0.06413    -0.05736     0.08532
  external pressure =       -5.72 kB  Pullay stress =        0.00 kB
 VOLUME and BASIS-vectors are now :
 -----------------------------------------------------------------------------
  energy-cutoff  :      600.00
  volume of cell :      578.73
      direct lattice vectors                 reciprocal lattice vectors
     7.896855369  0.004312415 -0.003225063     0.126630870  0.004059273  0.000982334
    -0.255638026  7.978295849 -0.014672645    -0.000067248  0.125343303  0.002940634
    -0.064350202 -0.215542824  9.185951781     0.000044351  0.000201635  0.108866924
  length of vectors
     7.896857205  7.982403819  9.188705555     0.126699723  0.125377811  0.108867120

VASP's OUTCAR for V2CuO6, relaxed in r2SCAN+D3(BJ)
  FREE ENERGIE OF THE ION-ELECTRON SYSTEM (eV)
  ---------------------------------------------------
  free  energy   TOTEN  =       -99.19210172 eV
  energy  without entropy=      -99.19210172  energy(sigma->0) =      -99.19210172
 Edisp (eV)   -0.87204
  in kB     -11.45750   -11.19636   -11.28190    -0.05959    -0.40779     0.10103
  external pressure =      -11.31 kB  Pullay stress =        0.00 kB
 VOLUME and BASIS-vectors are now :
 -----------------------------------------------------------------------------
  energy-cutoff  :      600.00
  volume of cell :       96.79
      direct lattice vectors                 reciprocal lattice vectors
     3.523272503 -0.004237080  0.005296623     0.283671396 -0.099634039  0.023828654
     1.602735342  4.559947101 -0.013606606     0.000389142  0.218914164 -0.083731664
     0.302580140  2.299922287  6.014490664    -0.000248933  0.000582992  0.166054707
  length of vectors
     3.523279032  4.833431832  6.446339676     0.301602731  0.234381215  0.166055917

VASP's OUTCAR for V2CuO6, relaxed in r2SCAN+D4
  FREE ENERGIE OF THE ION-ELECTRON SYSTEM (eV)
  ---------------------------------------------------
  free  energy   TOTEN  =       -99.07917443 eV
  energy  without entropy=      -99.07917443  energy(sigma->0) =      -99.07917443
  Edisp (eV):   -0.75277
  in kB     -10.96809   -10.99923   -10.88505    -0.05454    -0.18371    -0.01662
  external pressure =      -10.95 kB  Pullay stress =        0.00 kB
 VOLUME and BASIS-vectors are now :
 -----------------------------------------------------------------------------
  energy-cutoff  :      600.00
  volume of cell :       97.67
      direct lattice vectors                 reciprocal lattice vectors
     3.521464316 -0.008904738  0.010663354     0.283653443 -0.099042094  0.022748678
     1.595874630  4.563070131 -0.032499263     0.000800367  0.218286567 -0.082026484
     0.308464228  2.274192699  6.055027304    -0.000495239  0.001346034  0.164671697
  length of vectors
     3.521491720  4.834199112  6.475373214     0.301307342  0.233190931  0.164677943

VASP's OUTCAR for V2CuO6, relaxed in r2SCAN+rVV10
  FREE ENERGIE OF THE ION-ELECTRON SYSTEM (eV)
  ---------------------------------------------------
  free  energy   TOTEN  =       -96.25693675 eV
  energy  without entropy=      -96.25693675  energy(sigma->0) =      -96.25693675
  in kB     -10.10825    -9.68884    -9.66846     0.07911    -0.03980     0.07898
  external pressure =       -9.82 kB  Pullay stress =        0.00 kB
 VOLUME and BASIS-vectors are now :
 -----------------------------------------------------------------------------
  energy-cutoff  :      600.00
  volume of cell :       96.08
      direct lattice vectors                 reciprocal lattice vectors
     3.524635127 -0.000206870 -0.005409229     0.283747721 -0.100338990  0.023652381
     1.609151170  4.557215152  0.028470209    -0.000115361  0.219995150 -0.083582099
     0.305831154  2.278360468  5.996415245     0.000256510 -0.001135022  0.167184476
  length of vectors
     3.524639284  4.833051622  6.421951021     0.301894215  0.235337729  0.167188526

VASP's OUTCAR for BeO, relaxed in r2SCAN+D3(BJ)
  FREE ENERGIE OF THE ION-ELECTRON SYSTEM (eV)
  ---------------------------------------------------
  free  energy   TOTEN  =       -33.02239557 eV
  energy  without entropy=      -33.02239557  energy(sigma->0) =      -33.02239557
 Edisp (eV)   -0.41350
  in kB      -2.15812    -2.15812    -2.29653     0.00000     0.00000     0.00000
  external pressure =       -2.20 kB  Pullay stress =        0.00 kB
 VOLUME and BASIS-vectors are now :
 -----------------------------------------------------------------------------
  energy-cutoff  :      600.00
  volume of cell :       27.21
      direct lattice vectors                 reciprocal lattice vectors
     2.684587241  0.000000000  0.000000000     0.372496742  0.215061094 -0.000000000
    -1.342293620  2.324920749  0.000000000    -0.000000000  0.430122188  0.000000000
     0.000000000  0.000000000  4.359953456     0.000000000 -0.000000000  0.229360247
  length of vectors
     2.684587241  2.684587241  4.359953456     0.430122188  0.430122188  0.229360247

VASP's OUTCAR for BeO, relaxed in r2SCAN+D4
  FREE ENERGIE OF THE ION-ELECTRON SYSTEM (eV)
  ---------------------------------------------------
  free  energy   TOTEN  =       -32.88249462 eV
  energy  without entropy=      -32.88249462  energy(sigma->0) =      -32.88249462
  Edisp (eV):   -0.27259
  in kB      -2.18637    -2.18637    -2.23416     0.00000    -0.00000     0.00000
  external pressure =       -2.20 kB  Pullay stress =        0.00 kB
 VOLUME and BASIS-vectors are now :
 -----------------------------------------------------------------------------
  energy-cutoff  :      600.00
  volume of cell :       27.29
      direct lattice vectors                 reciprocal lattice vectors
     2.687126245  0.000000000  0.000000000     0.372144778  0.214857888 -0.000000000
    -1.343563123  2.327119592  0.000000000    -0.000000000  0.429715776  0.000000000
     0.000000000  0.000000000  4.363663390     0.000000000 -0.000000000  0.229165247
  length of vectors
     2.687126245  2.687126245  4.363663390     0.429715776  0.429715776  0.229165247

VASP's OUTCAR for BeO, relaxed in r2SCAN+rVV10
  FREE ENERGIE OF THE ION-ELECTRON SYSTEM (eV)
  ---------------------------------------------------
  free  energy   TOTEN  =       -32.26728402 eV
  energy  without entropy=      -32.26728402  energy(sigma->0) =      -32.26728402
  in kB      -1.77708    -1.77708    -1.52144     0.00000    -0.00000     0.00000
  external pressure =       -1.69 kB  Pullay stress =        0.00 kB
 VOLUME and BASIS-vectors are now :
 -----------------------------------------------------------------------------
  energy-cutoff  :      600.00
  volume of cell :       27.40
      direct lattice vectors                 reciprocal lattice vectors
     2.690705284  0.000000000  0.000000000     0.371649770  0.214572095 -0.000000000
    -1.345352642  2.330219130  0.000000000     0.000000000  0.429144190  0.000000000
     0.000000000  0.000000000  4.369847162     0.000000000 -0.000000000  0.228840956
  length of vectors
     2.690705284  2.690705284  4.369847162     0.429144190  0.429144190  0.228840956

VASP's OUTCAR for Cu5I6, relaxed in r2SCAN+D3(BJ)
  FREE ENERGIE OF THE ION-ELECTRON SYSTEM (eV)
  ---------------------------------------------------
  free  energy   TOTEN  =      -206.06364398 eV
  energy  without entropy=     -206.03959570  energy(sigma->0) =     -206.05161984
 Edisp (eV)   -1.83108
  in kB      -4.11362    -3.61624    -4.18509     0.00000     0.00000    -0.09624
  external pressure =       -3.97 kB  Pullay stress =        0.00 kB
 VOLUME and BASIS-vectors are now :
 -----------------------------------------------------------------------------
  energy-cutoff  :      600.00
  volume of cell :      309.84
      direct lattice vectors                 reciprocal lattice vectors
    -0.000000000 -5.891631557  0.000000000    -0.075512846 -0.169732270 -0.025166725
    -6.621438783  2.945815779  0.000146434    -0.151025691 -0.000000000 -0.050333449
     2.647004071  0.000000000 -7.942345001    -0.000002784 -0.000000000 -0.125908327
  length of vectors
     5.891631557  7.247156834  8.371826245     0.187468924  0.159192386  0.125908327

VASP's OUTCAR for Cu5I6, relaxed in r2SCAN+D4
  FREE ENERGIE OF THE ION-ELECTRON SYSTEM (eV)
  ---------------------------------------------------
  free  energy   TOTEN  =      -205.68792964 eV
  energy  without entropy=     -205.66383862  energy(sigma->0) =     -205.67588413
  Edisp (eV):   -1.45248
  in kB      -1.57817    -1.13646    -1.67332     0.00000     0.00000    -0.09948
  external pressure =       -1.46 kB  Pullay stress =        0.00 kB
 VOLUME and BASIS-vectors are now :
 -----------------------------------------------------------------------------
  energy-cutoff  :      600.00
  volume of cell :      310.33
      direct lattice vectors                 reciprocal lattice vectors
     0.000000000 -5.896326725  0.000000000    -0.075483088 -0.169597115 -0.025154422
    -6.623995393  2.948163362 -0.000014732    -0.150966177 -0.000000000 -0.050308844
     2.647832717  0.000000000 -7.945584778     0.000000280 -0.000000000 -0.125855967
  length of vectors
     5.896326725  7.250447033  8.375161823     0.187332920  0.159128144  0.125855967

VASP's OUTCAR for Cu5I6, relaxed in r2SCAN+rVV10
  FREE ENERGIE OF THE ION-ELECTRON SYSTEM (eV)
  ---------------------------------------------------
  free  energy   TOTEN  =      -201.12816793 eV
  energy  without entropy=     -201.10417112  energy(sigma->0) =     -201.11616952
  in kB      -3.87363    -3.39982    -3.95477     0.00000     0.00000    -0.10400
  external pressure =       -3.74 kB  Pullay stress =        0.00 kB
 VOLUME and BASIS-vectors are now :
 -----------------------------------------------------------------------------
  energy-cutoff  :      600.00
  volume of cell :      310.78
      direct lattice vectors                 reciprocal lattice vectors
     0.000000000 -5.898461487  0.000000000    -0.075409774 -0.169535734 -0.025239990
    -6.627525980  2.949230744 -0.008706869    -0.150819549 -0.000000000 -0.050479979
     2.659705815 -0.000000000 -7.946430182     0.000165252 -0.000000000 -0.125787360
  length of vectors
     5.898461487  7.254111827  8.379724796     0.187259329  0.159043279  0.125787469

VASP's OUTCAR for I, relaxed in r2SCAN+D3(BJ)
  FREE ENERGIE OF THE ION-ELECTRON SYSTEM (eV)
  ---------------------------------------------------
  free  energy   TOTEN  =       -98.80506635 eV
  energy  without entropy=      -98.80506635  energy(sigma->0) =      -98.80506635
 Edisp (eV)   -0.59117
  in kB      -0.06871    -0.06577    -0.80673     0.00000    -0.00000     0.00000
  external pressure =       -0.31 kB  Pullay stress =        0.00 kB
 VOLUME and BASIS-vectors are now :
 -----------------------------------------------------------------------------
  energy-cutoff  :      600.00
  volume of cell :      166.66
      direct lattice vectors                 reciprocal lattice vectors
     3.727885475 -2.276838540  0.000000000     0.134124292 -0.219602748  0.000000000
     3.727885475  2.276838540  0.000000000     0.134124292  0.219602748 -0.000000000
     0.000000000  0.000000000  9.817912040    -0.000000000  0.000000000  0.101854651
  length of vectors
     4.368194576  4.368194576  9.817912040     0.257322157  0.257322157  0.101854651

VASP's OUTCAR for I, relaxed in r2SCAN+D4
  FREE ENERGIE OF THE ION-ELECTRON SYSTEM (eV)
  ---------------------------------------------------
  free  energy   TOTEN  =       -98.69813829 eV
  energy  without entropy=      -98.69813829  energy(sigma->0) =      -98.69813829
  Edisp (eV):   -0.47800
  in kB      -0.01136    -0.07614    -0.65663     0.00000     0.00000     0.00000
  external pressure =       -0.25 kB  Pullay stress =        0.00 kB
 VOLUME and BASIS-vectors are now :
 -----------------------------------------------------------------------------
  energy-cutoff  :      600.00
  volume of cell :      168.67
      direct lattice vectors                 reciprocal lattice vectors
     3.755700754 -2.285698349  0.000000000     0.133130948 -0.218751525  0.000000000
     3.755700754  2.285698349  0.000000000     0.133130948  0.218751525 -0.000000000
     0.000000000  0.000000000  9.824202404    -0.000000000  0.000000000  0.101789434
  length of vectors
     4.396556049  4.396556049  9.824202404     0.256078267  0.256078267  0.101789434

VASP's OUTCAR for I, relaxed in r2SCAN+rVV10
  FREE ENERGIE OF THE ION-ELECTRON SYSTEM (eV)
  ---------------------------------------------------
  free  energy   TOTEN  =       -97.37530982 eV
  energy  without entropy=      -97.37530982  energy(sigma->0) =      -97.37530982
  in kB      -0.24147    -0.25894     0.06496     0.00000     0.00000     0.00000
  external pressure =       -0.15 kB  Pullay stress =        0.00 kB
 VOLUME and BASIS-vectors are now :
 -----------------------------------------------------------------------------
  energy-cutoff  :      600.00
  volume of cell :      164.15
      direct lattice vectors                 reciprocal lattice vectors
     3.685850397 -2.281139321  0.000000000     0.135653905 -0.219188716  0.000000000
     3.685850397  2.281139321  0.000000000     0.135653905  0.219188716 -0.000000000
     0.000000000  0.000000000  9.761659313    -0.000000000  0.000000000  0.102441600
  length of vectors
     4.334638365  4.334638365  9.761659313     0.257770587  0.257770587  0.102441600

VASP's OUTCAR for CuI, relaxed in r2SCAN+D3(BJ)
  FREE ENERGIE OF THE ION-ELECTRON SYSTEM (eV)
  ---------------------------------------------------
  free  energy   TOTEN  =      -144.63069165 eV
  energy  without entropy=     -144.63069165  energy(sigma->0) =     -144.63069165
 Edisp (eV)   -1.39017
  in kB      -4.81890    -4.81890    -4.29640     0.00000     0.00000    -0.00000
  external pressure =       -4.64 kB  Pullay stress =        0.00 kB
 VOLUME and BASIS-vectors are now :
 -----------------------------------------------------------------------------
  energy-cutoff  :      600.00
  volume of cell :      208.85
      direct lattice vectors                 reciprocal lattice vectors
     4.098778352  0.000000000  0.000000000     0.243975135  0.140859110 -0.000000000
    -2.049389176  3.549646178  0.000000000     0.000000000  0.281718219  0.000000000
     0.000000000  0.000000000 14.354635724     0.000000000 -0.000000000  0.069663906
  length of vectors
     4.098778352  4.098778352 14.354635724     0.281718219  0.281718219  0.069663906

VASP's OUTCAR for CuI, relaxed in r2SCAN+D4
  FREE ENERGIE OF THE ION-ELECTRON SYSTEM (eV)
  ---------------------------------------------------
  free  energy   TOTEN  =      -144.33088324 eV
  energy  without entropy=     -144.33088324  energy(sigma->0) =     -144.33088324
  Edisp (eV):   -1.06593
  in kB      -5.90488    -5.90488    -5.67133     0.00000     0.00000     0.00000
  external pressure =       -5.83 kB  Pullay stress =        0.00 kB
 VOLUME and BASIS-vectors are now :
 -----------------------------------------------------------------------------
  energy-cutoff  :      600.00
  volume of cell :      213.89
      direct lattice vectors                 reciprocal lattice vectors
     4.116279414  0.000000000  0.000000000     0.242937833  0.140260223 -0.000000000
    -2.058139707  3.564802541  0.000000000    -0.000000000  0.280520446  0.000000000
     0.000000000  0.000000000 14.576519553     0.000000000 -0.000000000  0.068603482
  length of vectors
     4.116279414  4.116279414 14.576519553     0.280520446  0.280520446  0.068603482

VASP's OUTCAR for CuI, relaxed in r2SCAN+rVV10
  FREE ENERGIE OF THE ION-ELECTRON SYSTEM (eV)
  ---------------------------------------------------
  free  energy   TOTEN  =      -140.98546844 eV
  energy  without entropy=     -140.98546844  energy(sigma->0) =     -140.98546844
  in kB      -5.14205    -5.14205    -4.68029     0.00000     0.00000     0.00000
  external pressure =       -4.99 kB  Pullay stress =        0.00 kB
 VOLUME and BASIS-vectors are now :
 -----------------------------------------------------------------------------
  energy-cutoff  :      600.00
  volume of cell :      210.02
      direct lattice vectors                 reciprocal lattice vectors
     4.103588767  0.000000000  0.000000000     0.243689136  0.140693988 -0.000000000
    -2.051794384  3.553812119  0.000000000    -0.000000000  0.281387976  0.000000000
     0.000000000  0.000000000 14.401347885     0.000000000 -0.000000000  0.069437945
  length of vectors
     4.103588767  4.103588767 14.401347885     0.281387976  0.281387976  0.069437945

VASP's OUTCAR for I2 gas, relaxed in r2SCAN+D3(BJ)
  FREE ENERGIE OF THE ION-ELECTRON SYSTEM (eV)
  ---------------------------------------------------
  free  energy   TOTEN  =       -48.65975807 eV
  energy  without entropy=      -48.65975807  energy(sigma->0) =      -48.65975807
 Edisp (eV)   -0.01317
  in kB      -0.01314    -0.01309    -0.01489    -0.00034    -0.00037     0.00022
  external pressure =       -0.01 kB  Pullay stress =        0.00 kB
 VOLUME and BASIS-vectors are now :
 -----------------------------------------------------------------------------
  energy-cutoff  :      600.00
  volume of cell :     2071.44
      direct lattice vectors                 reciprocal lattice vectors
    12.469020000  0.000000000  0.000000000     0.080198765 -0.000000000 -0.000000000
     0.000000000 12.661640000 -0.000000000     0.000000000  0.078978710  0.000000000
     0.000000000 -0.000000000 13.120460000     0.000000000  0.000000000  0.076216840
  length of vectors
    12.469020000 12.661640000 13.120460000     0.080198765  0.078978710  0.076216840

VASP's OUTCAR for I2 gas, relaxed in r2SCAN+D4
  FREE ENERGIE OF THE ION-ELECTRON SYSTEM (eV)
  ---------------------------------------------------
  free  energy   TOTEN  =       -48.65735192 eV
  energy  without entropy=      -48.65735192  energy(sigma->0) =      -48.65735192
  Edisp (eV):   -0.01076
  in kB      -0.01305    -0.01310    -0.01515    -0.00030    -0.00028     0.00016
  external pressure =       -0.01 kB  Pullay stress =        0.00 kB
 VOLUME and BASIS-vectors are now :
 -----------------------------------------------------------------------------
  energy-cutoff  :      600.00
  volume of cell :     2071.44
      direct lattice vectors                 reciprocal lattice vectors
    12.469020000 -0.000000000 -0.000000000     0.080198765 -0.000000000 -0.000000000
     0.000000000 12.661640000 -0.000000000     0.000000000  0.078978710 -0.000000000
     0.000000000  0.000000000 13.120460000     0.000000000  0.000000000  0.076216840
  length of vectors
    12.469020000 12.661640000 13.120460000     0.080198765  0.078978710  0.076216840

VASP's OUTCAR for I2 gas, relaxed in r2SCAN+rVV10
  FREE ENERGIE OF THE ION-ELECTRON SYSTEM (eV)
  ---------------------------------------------------
  free  energy   TOTEN  =       -47.90329408 eV
  energy  without entropy=      -47.90329408  energy(sigma->0) =      -47.90329408
  in kB      -0.01284    -0.01298    -0.01533    -0.00009     0.00024    -0.00017
  external pressure =       -0.01 kB  Pullay stress =        0.00 kB
 VOLUME and BASIS-vectors are now :
 -----------------------------------------------------------------------------
  energy-cutoff  :      600.00
  volume of cell :     2071.44
      direct lattice vectors                 reciprocal lattice vectors
    12.469020000 -0.000000000 -0.000000000     0.080198765 -0.000000000 -0.000000000
     0.000000000 12.661640000 -0.000000000     0.000000000  0.078978710 -0.000000000
     0.000000000  0.000000000 13.120460000     0.000000000  0.000000000  0.076216840
  length of vectors
    12.469020000 12.661640000 13.120460000     0.080198765  0.078978710  0.076216840

VASP's OUTCAR for V2O5, relaxed in r2SCAN+D3(BJ)
  FREE ENERGIE OF THE ION-ELECTRON SYSTEM (eV)
  ---------------------------------------------------
  free  energy   TOTEN  =      -160.37069103 eV
  energy  without entropy=     -160.37069103  energy(sigma->0) =     -160.37069103
 Edisp (eV)   -1.11680
  in kB     -10.68399   -10.74554   -10.30615     0.00000     0.00000     0.00000
  external pressure =      -10.58 kB  Pullay stress =        0.00 kB
 VOLUME and BASIS-vectors are now :
 -----------------------------------------------------------------------------
  energy-cutoff  :      600.00
  volume of cell :      174.30
      direct lattice vectors                 reciprocal lattice vectors
    -3.535279575  0.000000000  0.000000000    -0.282863060 -0.000000000 -0.000000000
     0.000000000  0.000000000 -4.272158355    -0.000000000 -0.000000000 -0.234073720
     0.000000000-11.540722676  0.000000000    -0.000000000 -0.086649686 -0.000000000
  length of vectors
     3.535279575  4.272158355 11.540722676     0.282863060  0.234073720  0.086649686

VASP's OUTCAR for V2O5, relaxed in r2SCAN+D4
  FREE ENERGIE OF THE ION-ELECTRON SYSTEM (eV)
  ---------------------------------------------------
  free  energy   TOTEN  =      -160.18661476 eV
  energy  without entropy=     -160.18661476  energy(sigma->0) =     -160.18661476
  Edisp (eV):   -0.93162
  in kB      -9.37921    -9.40933    -8.95314     0.00000     0.00000     0.00000
  external pressure =       -9.25 kB  Pullay stress =        0.00 kB
 VOLUME and BASIS-vectors are now :
 -----------------------------------------------------------------------------
  energy-cutoff  :      600.00
  volume of cell :      174.52
      direct lattice vectors                 reciprocal lattice vectors
    -3.535697331  0.000000000  0.000000000    -0.282829639 -0.000000000 -0.000000000
     0.000000000  0.000000000 -4.277180085    -0.000000000 -0.000000000 -0.233798900
     0.000000000-11.540476299  0.000000000    -0.000000000 -0.086651536 -0.000000000
  length of vectors
     3.535697331  4.277180085 11.540476299     0.282829639  0.233798900  0.086651536

VASP's OUTCAR for V2O5, relaxed in r2SCAN+rVV10
  FREE ENERGIE OF THE ION-ELECTRON SYSTEM (eV)
  ---------------------------------------------------
  free  energy   TOTEN  =      -155.91183211 eV
  energy  without entropy=     -155.91183211  energy(sigma->0) =     -155.91183211
  in kB      -9.94380    -9.10493    -8.97991     0.00000     0.00000     0.00000
  external pressure =       -9.34 kB  Pullay stress =        0.00 kB
 VOLUME and BASIS-vectors are now :
 -----------------------------------------------------------------------------
  energy-cutoff  :      600.00
  volume of cell :      172.73
      direct lattice vectors                 reciprocal lattice vectors
    -3.536409920  0.000000000  0.000000000    -0.282772649 -0.000000000 -0.000000000
     0.000000000  0.000000000 -4.224980420    -0.000000000 -0.000000000 -0.236687487
     0.000000000-11.560913835  0.000000000    -0.000000000 -0.086498352 -0.000000000
  length of vectors
     3.536409920  4.224980420 11.560913835     0.282772649  0.236687487  0.086498352

VASP's OUTCAR for V2Cu2O7, relaxed in r2SCAN+D3(BJ)
  FREE ENERGIE OF THE ION-ELECTRON SYSTEM (eV)
  ---------------------------------------------------
  free  energy   TOTEN  =      -235.56235790 eV
  energy  without entropy=     -235.56235790  energy(sigma->0) =     -235.56235790
 Edisp (eV)   -1.83888
  in kB      -8.97224    -8.87031    -9.17036     0.00000     0.00000    -0.01962
  external pressure =       -9.00 kB  Pullay stress =        0.00 kB
 VOLUME and BASIS-vectors are now :
 -----------------------------------------------------------------------------
  energy-cutoff  :      600.00
  volume of cell :      287.83
      direct lattice vectors                 reciprocal lattice vectors
     3.820249433 -3.966590451  0.001061047     0.130868438 -0.126052842  0.047053317
     3.820249433  3.966590451  0.001061047     0.130868438  0.126052842  0.047053317
    -3.414308668 -0.000000000  9.496147450    -0.000029245  0.000000000  0.105295348
  length of vectors
     5.507099659  5.507099659 10.091299226     0.187696248  0.187696248  0.105295352

VASP's OUTCAR for V2Cu2O7, relaxed in r2SCAN+D4
  FREE ENERGIE OF THE ION-ELECTRON SYSTEM (eV)
  ---------------------------------------------------
  free  energy   TOTEN  =      -235.38207145 eV
  energy  without entropy=     -235.38207145  energy(sigma->0) =     -235.38207145
  Edisp (eV):   -1.65527
  in kB      -9.01536    -9.02403    -9.46445    -0.00000    -0.00000    -0.02244
  external pressure =       -9.17 kB  Pullay stress =        0.00 kB
 VOLUME and BASIS-vectors are now :
 -----------------------------------------------------------------------------
  energy-cutoff  :      600.00
  volume of cell :      288.50
      direct lattice vectors                 reciprocal lattice vectors
     3.824215393 -3.970431964  0.001379661     0.130728808 -0.125930882  0.047026348
     3.824215393  3.970431964  0.001379661     0.130728808  0.125930882  0.047026348
    -3.417062514  0.000000000  9.499111174    -0.000037974 -0.000000000  0.105259347
  length of vectors
     5.512617822  5.512617822 10.095020026     0.187510228  0.187510228  0.105259354

VASP's OUTCAR for V2Cu2O7, relaxed in r2SCAN+rVV10
  FREE ENERGIE OF THE ION-ELECTRON SYSTEM (eV)
  ---------------------------------------------------
  free  energy   TOTEN  =      -228.04540791 eV
  energy  without entropy=     -228.04540791  energy(sigma->0) =     -228.04540791
  in kB      -9.60391    -9.77496    -9.67978     0.00000    -0.00000     0.07217
  external pressure =       -9.69 kB  Pullay stress =        0.00 kB
 VOLUME and BASIS-vectors are now :
 -----------------------------------------------------------------------------
  energy-cutoff  :      600.00
  volume of cell :      287.40
      direct lattice vectors                 reciprocal lattice vectors
     3.814334902 -3.966134925  0.008571060     0.130977995 -0.126067320  0.047376003
     3.814334902  3.966134925  0.008571060     0.130977995  0.126067320  0.047376003
    -3.433005242  0.000000000  9.491052830    -0.000236564 -0.000000000  0.105276822
  length of vectors
     5.502676662  5.502676662 10.092849390     0.187863487  0.187863487  0.105277087
